# Fermi surface and conduction: SiMo3H22, polymorph S5

The nominal charges in SiMo3H22 are Si +4, Mo +6 and H -1.

The Fermi surface of state S5, which stands for 100% of the polymorph at 300 K (VASP, r²SCAN without spin polarisation or U; no spin–orbit coupling; BoltzTraP2; directions are Cartesian; ± is the change on a mesh twice as coarse)
| Quantity at 300 K | Value |
| --- | --- |
| Bands that are partly filled | 2 |
| The widest one's width (eV) | 0.91 |
| States per eV and atom | 0.106 ± 0.004 |
| Mean σ/τ (10¹⁹ S/(m s)) | 2.8 ± 0.5 |
| Unscreened plasma energy along (0.00, 0.00, 1.00) (eV) | under 0.01 |
| Unscreened plasma energy along (0.00, 1.00, 0.00) (eV) | 1.30 ± 0.16 |
| Unscreened plasma energy along (1.00, 0.00, 0.00) (eV) | 1.56 ± 0.12 |
| Root mean square speed (10⁶ m/s) | 0.24 |
| Resistivity times free path, for grains side by side (10⁻¹⁶ Ω m²) | 97 ± 8 |
| Seebeck coefficient with one time between collisions (μV/K) | −1 ± 8 |

Conditions
With the bands that adjoin them, those at the Fermi level span at least 4.1 eV. A large cell folds its bands, so one band's width doesn't show that the electrons are localised. The crystal conducts over twenty times worse along (0.00, 0.00, 1.00) than across it, so band transport hardly applies that way.

Wall time and hardware
VASP, r²SCAN, the density and the bands on the dense mesh, with their sums; 52 atoms; 9919 s on 16 CPUs (AMD EPYC)
